# A search for hops corrected by DFT for S14: RbCu2BO3

Its self-consistent runs
| Program | Functional | Cutoff (eV) | Cell | Å³/atom | k-points | Energy (eV) | Pressure (GPa) | Largest force (eV/Å) |
| --- | --- | --- | --- | --- | --- | --- | --- | --- |
| VASP | r2scan+rvv10 (charge +1) | 600 | Rb12Cu25B12O36 | 14.569 | 1 | −879.36520 | −1.052 | 0.2840 |
| VASP | r2scan+rvv10 (charge +1) | 600 | Rb12Cu25B12O36 | 14.569 | 1 | −879.40816 | −0.843 | 0.0501 |
| VASP | r2scan+rvv10 (charge +1) | 600 | Rb12Cu25B12O36 | 14.569 | 1 | −879.22836 | −0.998 | 0.3941 |
| VASP | r2scan+rvv10 (charge +1) | 600 | Rb12Cu25B12O36 | 14.569 | 1 | −879.27323 | −0.897 | 0.0546 |
| VASP | r2scan+rvv10 (charge +1) | 600 | Rb12Cu25B12O36 | 14.569 | 1 | −879.06537 | −1.001 | 0.4238 |
| VASP | r2scan+rvv10 (charge +1) | 600 | Rb12Cu25B12O36 | 14.569 | 1 | −879.12400 | −0.887 | 0.1591 |
| VASP | r2scan+rvv10 (charge +1) | 600 | Rb12Cu25B12O36 | 14.569 | 1 | −878.95436 | −1.165 | 0.4044 |
| VASP | r2scan+rvv10 (charge +1) | 600 | Rb12Cu25B12O36 | 14.569 | 1 | −879.03559 | −1.014 | 0.1317 |
| VASP | r2scan+rvv10 (charge +1) | 600 | Rb12Cu25B12O36 | 14.569 | 1 | −878.97456 | −1.137 | 0.4124 |
| VASP | r2scan+rvv10 (charge +1) | 600 | Rb12Cu25B12O36 | 14.569 | 1 | −879.04172 | −1.013 | 0.1418 |
| VASP | r2scan+rvv10 (charge +1) | 600 | Rb12Cu25B12O36 | 14.569 | 1 | −879.08408 | −1.015 | 0.4241 |
| VASP | r2scan+rvv10 (charge +1) | 600 | Rb12Cu25B12O36 | 14.569 | 1 | −879.12195 | −0.841 | 0.0546 |
| VASP | r2scan+rvv10 (charge +1) | 600 | Rb12Cu25B12O36 | 14.569 | 1 | −878.97835 | −1.174 | 0.3535 |
| VASP | r2scan+rvv10 (charge +1) | 600 | Rb12Cu25B12O36 | 14.569 | 1 | −879.03810 | −1.005 | 0.2299 |

Further known sources of error: the cell's limited size.
